# Searches of neighbouring compositions: Cs3ReS3F

DFT here is VASP in r²SCAN+rVV10. “The potential” is a learned interatomic potential.

Cs3ReS4, as DFT relaxed it:
Pnma; a 9.787, b 11.512, c 9.777, α 90.0, β 90.0, γ 90.0
Cs 4c 0.845 0.750 0.088
Cs 8d 0.045 0.539 0.707
Re 4c 0.725 0.250 0.018
S 4c 0.791 0.750 0.745
S 8d 0.168 0.590 0.046
S 4c 0.515 0.250 0.932
Cs has 5 or 7 S at 3.40–3.68 Å; Re has 4 S at 2.21–2.23 Å.

The relaxation of Cs3ReS4 on the coarser k-mesh, printed by the script:
step   energy/eV  volume/Å³  force/(eV/Å)  pressure/GPa  cycles
   1  -691.27667   1084.129        0.1161         0.231      30
   2  -691.29259   1105.956        0.1192        -0.158      15
   3  -691.30449   1101.483         0.013         0.032      15

VASP's OSZICAR for Cs3ReS4, on the final 3×3×2 k-mesh:
       N       E                     dE             d eps       ncg     rms          rms(c)
DAV:   1    -0.691306320149E+03   -0.69131E+03   -0.40644E-05  4936   0.186E-02    0.228E-01
DAV:   2    -0.691306320345E+03   -0.19639E-06   -0.15533E-06  3888   0.548E-03    0.223E-01
DAV:   3    -0.691306322302E+03   -0.19569E-05   -0.17953E-06  3864   0.577E-03    0.132E-01
DAV:   4    -0.691306320461E+03    0.18410E-05   -0.98902E-07  3672   0.537E-03    0.258E-01
DAV:   5    -0.691306320496E+03   -0.35128E-07   -0.50631E-07  3688   0.236E-03
   1 F= -.69130632E+03 E0= -.69130632E+03  d E =-.102725E-38  mag=     8.0000

Cs2ReS3, as DFT relaxed it:
Pnma; a 17.025, b 8.400, c 11.527, α 90.0, β 90.0, γ 90.0
Cs 4c 0.734 0.250 0.969
Cs 4c 0.476 0.750 0.297
Cs 4c 0.703 0.750 0.038
Cs 4c 0.560 0.750 0.660
Re 8d 0.654 0.111 0.278
S 8d 0.776 0.463 0.248
S 8d 0.926 0.949 0.636
S 8d 0.892 0.960 0.949
Cs has 8 S at 3.46–4.20 Å; Re has 3 S at 2.19–2.20 Å; Re–Re contacts of 2.34 Å.

The relaxation of Cs2ReS3 on the coarser k-mesh, printed by the script:
step    energy/eV  volume/Å³  force/(eV/Å)  pressure/GPa  cycles
   1  -1089.00553   1617.272        0.2337         0.309       5
   2  -1089.05117   1649.831        0.2232         0.009      14
   3  -1089.08742   1656.366        0.0167         0.085      13
   4  -1089.09191   1655.609        0.0195         0.059      13
   5  -1089.09118   1645.955        0.0232        -0.042      11
   6  -1089.09523   1648.419        0.0053         0.019      14

VASP's OSZICAR for Cs2ReS3, on the final 3×2×2 k-mesh:
       N       E                     dE             d eps       ncg     rms          rms(c)
DAV:   1    -0.109006058784E+04   -0.10901E+04   -0.16687E+01  4400   0.106E+01    0.412E+01
DAV:   2    -0.108922541105E+04    0.83518E+00   -0.18042E+00  5232   0.387E+00    0.420E+01
DAV:   3    -0.108924679698E+04   -0.21386E-01   -0.41416E-01  4848   0.119E+00    0.430E+01
DAV:   4    -0.108941669506E+04   -0.16990E+00   -0.31716E-01  4928   0.118E+00    0.497E+01
DAV:   5    -0.108963202315E+04   -0.21533E+00   -0.38881E+00  4576   0.442E+00    0.379E+01
DAV:   6    -0.108926641357E+04    0.36561E+00   -0.13816E+00  5264   0.272E+00    0.151E+01
DAV:   7    -0.108923929125E+04    0.27122E-01   -0.33470E-01  4960   0.117E+00    0.112E+01
DAV:   8    -0.108922689374E+04    0.12398E-01   -0.15650E-02  5936   0.249E-01    0.109E+01
DAV:   9    -0.108919697461E+04    0.29919E-01   -0.10600E-02  4976   0.206E-01    0.901E+00
DAV:  10    -0.108913155858E+04    0.65416E-01   -0.22725E-01  4656   0.928E-01    0.246E+00
DAV:  11    -0.108913503158E+04   -0.34730E-02   -0.25699E-02  5768   0.328E-01    0.376E+00
DAV:  12    -0.108913515203E+04   -0.12045E-03   -0.71823E-04  5520   0.609E-02    0.369E+00
DAV:  13    -0.108913521118E+04   -0.59146E-04   -0.43506E-04  4408   0.420E-02    0.354E+00
DAV:  14    -0.108913463226E+04    0.57891E-03   -0.64173E-03  4400   0.141E-01    0.143E+00
DAV:  15    -0.108913635210E+04   -0.17198E-02   -0.47712E-03  5376   0.118E-01    0.897E-01
DAV:  16    -0.108913495202E+04    0.14001E-02   -0.18021E-03  4520   0.898E-02    0.585E-01
DAV:  17    -0.108913478062E+04    0.17140E-03   -0.39056E-04  5376   0.368E-02    0.599E-01
DAV:  18    -0.108913454723E+04    0.23340E-03   -0.26398E-04  4048   0.285E-02    0.534E-01
DAV:  19    -0.108913445017E+04    0.97058E-04   -0.35089E-04  4584   0.339E-02    0.373E-01
DAV:  20    -0.108913445649E+04   -0.63210E-05   -0.35693E-05  3368   0.161E-02
   1 F= -.10891345E+04 E0= -.10891345E+04  d E =-.917501E-19

Cs6Re2S7, as DFT relaxed it:
R-3; a 12.149, b 12.149, c 12.626, α 90.0, β 90.0, γ 120.0
Cs 18f 0.124 0.698 0.516
Re 6c 0.000 0.000 0.591
S 3a 0.000 0.000 0.000
S 18f 0.029 0.186 0.645
Cs has 6 S at 3.35–3.70 Å; Re has 3 S at 2.21 Å; Re–Re contacts of 2.31 Å.

The relaxation of Cs6Re2S7 on the coarser k-mesh, printed by the script:
step   energy/eV  volume/Å³  force/(eV/Å)  pressure/GPa  cycles
   1  -336.15186    531.851        0.1932         0.263       9
   2  -336.15431    542.559         0.193        -0.078      13
   3  -336.16266     538.56        0.0592         0.007      11
   4  -336.16282     538.01        0.0097         0.029      14

VASP's OSZICAR for Cs6Re2S7, on the final 3×3×3 k-mesh:
       N       E                     dE             d eps       ncg     rms          rms(c)
DAV:   1    -0.336187706912E+03   -0.33619E+03   -0.40482E+00  1040   0.909E+00    0.256E+01
DAV:   2    -0.336172874373E+03    0.14833E-01   -0.11447E-01  1536   0.181E+00    0.221E+01
DAV:   3    -0.336184935425E+03   -0.12061E-01   -0.16044E-01  1052   0.148E+00    0.562E+00
DAV:   4    -0.336172669664E+03    0.12266E-01   -0.65346E-02  1168   0.111E+00    0.468E+00
DAV:   5    -0.336169722039E+03    0.29476E-02   -0.75101E-03  1188   0.453E-01    0.369E-01
DAV:   6    -0.336169396163E+03    0.32588E-03   -0.10922E-03  1168   0.134E-01    0.430E-01
DAV:   7    -0.336169417743E+03   -0.21580E-04   -0.51002E-04  1172   0.600E-02    0.273E-01
DAV:   8    -0.336169404975E+03    0.12768E-04   -0.11398E-04  1160   0.265E-02    0.750E-02
DAV:   9    -0.336169403658E+03    0.13167E-05   -0.21494E-05   900   0.111E-02
   1 F= -.33616940E+03 E0= -.33616940E+03  d E =-.128792E-42

Cs2ReS4, as DFT relaxed it:
Pnma; a 10.009, b 7.142, c 12.615, α 90.0, β 90.0, γ 90.0
Cs 4c 0.844 0.750 0.101
Cs 4c 0.464 0.250 0.169
Re 4c 0.254 0.750 0.081
S 4c 0.791 0.250 0.088
S 4c 0.469 0.750 0.107
S 8d 0.164 0.505 0.153
Cs has 9 or 10 S at 3.42–3.99 Å; Re has 4 S at 2.17–2.18 Å.

The relaxation of Cs2ReS4 on the coarser k-mesh, printed by the script:
step   energy/eV  volume/Å³  force/(eV/Å)  pressure/GPa  cycles
   1  -578.53388     951.11        0.2213        -0.434      30
   2  -578.61274    932.213        0.2322        -0.146       5
   3  -578.70895    907.133        0.0396        -0.009      18
   4  -578.70979    899.665        0.0214         0.117      16
   5  -578.71177    901.765        0.0061         0.043      16

VASP's OSZICAR for Cs2ReS4, on the final 5×4×3 k-mesh:
       N       E                     dE             d eps       ncg     rms          rms(c)
DAV:   1     0.276324666443E+04    0.27632E+04   -0.99736E+04 11224   0.153E+03
DAV:   2    -0.191190879784E+03   -0.29544E+04   -0.28401E+04 16168   0.424E+02
DAV:   3    -0.659794362487E+03   -0.46860E+03   -0.46490E+03 16092   0.205E+02
DAV:   4    -0.671972308743E+03   -0.12178E+02   -0.11972E+02 13480   0.336E+01
DAV:   5    -0.672625850424E+03   -0.65354E+00   -0.65178E+00 16672   0.861E+00
DAV:   6    -0.672635417216E+03   -0.95668E-02   -0.95424E-02 13720   0.804E-01    0.126E+02
DAV:   7    -0.579276874640E+03    0.93359E+02   -0.27854E+01 12048   0.140E+01    0.737E+01
DAV:   8    -0.578792674609E+03    0.48420E+00   -0.14654E+01 14544   0.885E+00    0.444E+01
DAV:   9    -0.578591501279E+03    0.20117E+00   -0.23546E+00 12536   0.401E+00    0.290E+01
DAV:  10    -0.578705662600E+03   -0.11416E+00   -0.22247E+00 13056   0.341E+00    0.212E+01
DAV:  11    -0.578764259440E+03   -0.58597E-01   -0.25910E-01 15088   0.149E+00    0.186E+01
DAV:  12    -0.578745465046E+03    0.18794E-01   -0.18310E-01 11992   0.117E+00    0.109E+01
DAV:  13    -0.578666749229E+03    0.78716E-01   -0.47383E-01 12120   0.149E+00    0.130E+01
DAV:  14    -0.578673893455E+03   -0.71442E-02   -0.10767E-01 14560   0.831E-01    0.140E+01
DAV:  15    -0.578675360836E+03   -0.14674E-02   -0.64266E-03 12248   0.232E-01    0.133E+01
DAV:  16    -0.578676877398E+03   -0.15166E-02   -0.17004E-03 12776   0.121E-01    0.137E+01
DAV:  17    -0.578678200805E+03   -0.13234E-02   -0.17055E-03 12648   0.115E-01    0.139E+01
DAV:  18    -0.578677913915E+03    0.28689E-03   -0.22443E-04 13168   0.440E-02    0.141E+01
DAV:  19    -0.578677800523E+03    0.11339E-03   -0.50315E-05 11344   0.216E-02    0.142E+01
DAV:  20    -0.578677554415E+03    0.24611E-03   -0.25745E-05  8392   0.191E-02    0.144E+01
DAV:  21    -0.578677643305E+03   -0.88890E-04   -0.96595E-06  6872   0.126E-02    0.142E+01
DAV:  22    -0.578677828796E+03   -0.18549E-03   -0.22790E-05  8160   0.157E-02    0.139E+01
DAV:  23    -0.578679199177E+03   -0.13704E-02   -0.93555E-04 11184   0.898E-02    0.119E+01
DAV:  24    -0.578681406066E+03   -0.22069E-02   -0.24235E-03 11740   0.137E-01    0.892E+00
DAV:  25    -0.578682927915E+03   -0.15218E-02   -0.23145E-03 12600   0.128E-01    0.621E+00
DAV:  26    -0.578683741710E+03   -0.81380E-03   -0.20544E-03 11712   0.121E-01    0.384E+00
DAV:  27    -0.578684063850E+03   -0.32214E-03   -0.12925E-03 12592   0.977E-02    0.195E+00
DAV:  28    -0.578684140519E+03   -0.76668E-04   -0.46286E-04 12776   0.605E-02    0.850E-01
DAV:  29    -0.578684151689E+03   -0.11171E-04   -0.79102E-05 12184   0.269E-02    0.315E-01
DAV:  30    -0.578684154047E+03   -0.23576E-05   -0.60781E-06  7040   0.853E-03
   1 F= -.57868415E+03 E0= -.57864909E+03  d E =-.701219E-01  mag=     4.0011

Cs2S3, as DFT relaxed it:
Cmc21; a 7.627, b 11.002, c 7.959, α 90.0, β 90.0, γ 90.0
Cs 4a 0.500 0.398 0.966
Cs 4a 0.500 0.930 0.692
S 8b 0.220 0.166 0.852
S 4a 0.500 0.707 0.997
Cs has 7 or 8 S at 3.40–3.90 Å; S–S contacts of 2.09 Å.

The relaxation of Cs2S3 on the coarser k-mesh, printed by the script:
step   energy/eV  volume/Å³  force/(eV/Å)  pressure/GPa  cycles
   1  -162.11033    348.757        0.0654        -0.511      10
   2  -162.13066    341.822        0.0694        -0.245      10
   3  -162.14105    332.914         0.015         0.094      10
   4  -162.14162    333.964        0.0035         0.035      11

VASP's OSZICAR for Cs2S3, on the final 4×4×3 k-mesh:
       N       E                     dE             d eps       ncg     rms          rms(c)
DAV:   1    -0.162158049249E+03   -0.16216E+03   -0.23492E+00  1524   0.708E+00    0.318E+00
DAV:   2    -0.162143640210E+03    0.14409E-01   -0.89804E-02  1900   0.177E+00    0.213E+00
DAV:   3    -0.162143953650E+03   -0.31344E-03   -0.62154E-02  1620   0.953E-01    0.332E-01
DAV:   4    -0.162141354135E+03    0.25995E-02   -0.13437E-02  1628   0.530E-01    0.295E-01
DAV:   5    -0.162141591317E+03   -0.23718E-03   -0.30334E-03  1896   0.174E-01    0.192E-01
DAV:   6    -0.162141563142E+03    0.28175E-04   -0.52099E-04  1864   0.106E-01    0.132E-01
DAV:   7    -0.162141543863E+03    0.19279E-04   -0.11287E-04  1612   0.491E-02    0.580E-02
DAV:   8    -0.162141533151E+03    0.10712E-04   -0.16214E-05  1976   0.165E-02    0.113E-02
DAV:   9    -0.162141532904E+03    0.24661E-06   -0.54526E-06  1208   0.779E-03
   1 F= -.16214153E+03 E0= -.16214153E+03  d E =-.878635E-13

The lowest states of the two searches for Cs2ReS3, in the potential:
group  atoms  Å³/atom  meV/atom
Pnma      48    33.69       0.0
Pnma      48    33.64       0.0
C2/m      24    32.34       3.9
P21/m     24    32.95       5.2
P21/m     24    32.94       5.2
P1        48    32.86       5.5
Pm        48    34.42       5.9
P21/m     48    36.01       8.8
P21/m     24    34.14      15.8
P21/m     24    34.14      15.8
Pm        48    35.86      17.6
Pm        48    32.33      19.5

The lowest of them:
Pnma; a 17.010, b 8.379, c 11.347, α 90.0, β 90.0, γ 90.0
Cs 4c 0.737 0.250 0.974
Cs 4c 0.479 0.750 0.297
Cs 4c 0.709 0.750 0.046
Cs 4c 0.559 0.750 0.669
Re 8d 0.655 0.110 0.282
S 8d 0.778 0.463 0.255
S 8d 0.922 0.949 0.634
S 8d 0.893 0.961 0.954
Cs has 8 S at 3.44–4.22 Å; Re has 3 S at 2.19–2.21 Å; Re–Re contacts of 2.35 Å.

The lowest states of the two searches for Cs3ReS4, in the potential:
group  atoms  Å³/atom  meV/atom
Pnma      32    33.88       0.0
P21/c     32    33.88       0.0
Pm        64    33.45      11.1
P21/m     32    33.72      11.5
P21/c     64    34.37      12.2
P1        64    33.36      13.7
P21/c     64    34.40      13.7
P1        64    33.58      21.0
P21/m     16    35.12      27.1
Pbcm      32    34.88      28.3
Pmmn      16    34.09      31.8
P1        48    36.54      32.7

The lowest of them:
Pnma; a 9.759, b 11.368, c 9.773, α 90.0, β 90.0, γ 90.0
Cs 4c 0.847 0.750 0.087
Cs 8d 0.046 0.540 0.706
Re 4c 0.725 0.250 0.017
S 4c 0.793 0.750 0.744
S 8d 0.167 0.588 0.046
S 4c 0.514 0.250 0.930
Cs has 7 S at 3.39–4.05 Å; Re has 4 S at 2.22–2.23 Å.

The lowest states of the two searches for Cs2ReS4, in the potential:
group    atoms  Å³/atom  meV/atom
Pnma        28    31.56       0.0
Pnma        28    31.55       0.0
P21/m       14    31.88      18.5
P21/m       14    31.88      18.5
P1          56    32.41      19.6
Pnma        28    32.51      22.7
Pnma        28    32.52      22.7
Pmc21       28    32.09      22.8
Pmc21       28    32.09      22.8
P21         28    32.12      23.2
P21/c       28    32.50      26.4
P212121     56    32.39      27.5

The lowest of them:
Pnma; a 9.894, b 7.117, c 12.548, α 90.0, β 90.0, γ 90.0
Cs 4c 0.159 0.250 0.898
Cs 4c 0.963 0.250 0.335
Re 4c 0.250 0.250 0.581
S 8d 0.340 0.003 0.653
S 4c 0.032 0.250 0.609
S 4c 0.295 0.250 0.412
Cs has 9 or 10 S at 3.43–3.97 Å; Re has 4 S at 2.17–2.18 Å.

The lowest states of the two searches for CsReS4, in the potential:
group   atoms  Å³/atom  meV/atom
Pca21      24    25.76       0.0
Pca21      24    25.76       0.0
Cc         24    25.80       0.0
Pma2       12    25.78       0.0
Pma2       12    25.77       0.0
Ama2       24    25.81       0.0
P21        48    25.74       4.8
P1         24    25.70       4.9
Cc         24    25.95       6.4
Pmc21      24    25.83       7.0
P21212     24    25.67      10.1
P21        36    25.73      10.3

The lowest of them:
Pca21; a 7.893, b 6.671, c 11.742, α 90.0, β 90.0, γ 90.0
Cs 4a 0.223 0.452 0.740
Re 4a 0.004 0.005 0.053
S 4a 0.002 0.015 0.234
S 4a 0.245 0.167 0.500
S 4a 0.887 0.288 0.983
S 4a 0.617 0.287 0.990
Cs has 10 S at 3.41–4.04 Å; Re has 5 S at 2.12–2.36 Å; S–S contacts of 2.13 Å.

The lowest states of the two searches for Cs6Re2S7, in the potential:
group  atoms  Å³/atom  meV/atom
R-3       15    35.46       0.0
R-3       15    35.45       0.0
P21/m     30    33.71       6.3
P-1       15    36.48       7.4
P-1       15    36.47       7.4
P-1       30    36.38       8.2
P-1       15    34.96      10.8
P-1       15    34.97      10.8
P1        15    34.78      11.0
P-1       30    35.68      12.2
P-1       30    35.54      12.4
P-1       30    36.65      12.5

The lowest of them:
R-3; a 12.108, b 12.108, c 12.566, α 90.0, β 90.0, γ 120.0
Cs 18f 0.127 0.700 0.516
Re 6c 0.000 0.000 0.592
S 3a 0.000 0.000 0.000
S 18f 0.030 0.187 0.645
Cs has 6 S at 3.32–3.70 Å; Re has 3 S at 2.21 Å; Re–Re contacts of 2.31 Å.

The lowest states of the two searches for Cs4Re2S7, in the potential:
group  atoms  Å³/atom  meV/atom
P-1       52    28.38       0.0
P-1       26    30.06       1.3
P-1       26    29.46       1.7
P-1       26    30.24       1.8
P-1       26    30.22       1.8
P1        26    29.21       3.9
P1        26    28.92       5.3
P-1       26    28.34       5.4
P1        26    28.68       5.5
P1        26    29.10       7.8
P1        52    29.02       8.4
P1        26    29.47      10.0

The lowest of them:
P-1; a 10.898, b 11.909, c 13.696, α 67.3, β 89.3, γ 66.0
Cs 2i 0.297 0.696 0.852
Cs 2i 0.397 0.503 0.654
Cs 2i 0.783 0.424 0.854
Cs 2i 0.142 0.411 0.863
Cs 2i 0.740 0.190 0.717
Cs 2i 0.962 0.892 0.642
Cs 2i 0.238 0.989 0.924
Cs 2i 0.633 0.877 0.871
Re 2i 0.629 0.762 0.551
Re 2i 0.578 0.036 0.426
Re 2i 0.138 0.257 0.563
Re 2i 0.082 0.536 0.433
S 2i 0.192 0.021 0.608
S 2i 0.606 0.191 0.489
S 2i 0.868 0.646 0.624
S 2i 0.855 0.583 0.386
S 2i 0.492 0.336 0.938
S 2i 0.525 0.797 0.122
S 2i 0.541 0.734 0.726
S 2i 0.678 0.531 0.578
S 2i 0.090 0.707 0.487
S 2i 0.380 0.142 0.638
S 2i 0.348 0.087 0.394
S 2i 0.976 0.867 0.914
S 2i 0.008 0.314 0.091
S 2i 0.019 0.252 0.731
Cs has 5 to 8 S at 3.19–3.92 Å; Re has 6 S at 2.27–2.62 Å; S–S contacts of 2.12–2.13 Å; Re–Re contacts of 2.67–2.85 Å.

The lowest states of the two searches for Cs3Re2S6, in the potential:
group  atoms  Å³/atom  meV/atom
R3c       22    26.78       0.0
R3c       22    26.77       0.0
P1        22    27.26      26.7
P1        22    27.61      28.5
P-1       22    29.86      32.7
P1        33    28.03      33.3
P1        33    28.03      33.3
P-1       11    29.92      34.8
P-62m     22    35.84      35.5
Amm2      11    29.66      36.2
P3        33    28.09      36.8
P3        33    28.23      38.3

The lowest of them:
R3c; a 12.913, b 12.913, c 12.238, α 90.0, β 90.0, γ 120.0
Cs 18b 0.669 0.943 0.588
Re 6a 0.000 0.000 0.260
Re 6a 0.000 0.000 0.987
S 18b 0.838 0.874 0.871
S 18b 0.879 0.026 0.125
Cs has 8 S at 3.36–3.70 Å; Re has 6 S at 2.34–2.44 Å; Re–Re contacts of 2.78 Å.

The lowest states of the two searches for Cs5Re3S7, in the potential:
group  atoms  Å³/atom  meV/atom
Cc        30    32.02       0.0
P1        30    32.33       0.9
Cm        15    31.22       1.0
P1        30    31.14       1.3
P1        30    32.46       2.1
P1        30    31.88       4.7
P1        30    30.79       6.2
P1        15    33.60       7.3
P1        45    31.09       9.5
P1        45    30.79      13.4
P-1       30    33.73      15.8
C2/c      30    32.35      16.9

The lowest of them:
Cc; a 13.079, b 15.311, c 9.600, α 90.0, β 92.0, γ 90.0
Cs 4a 0.585 0.613 0.509
Cs 4a 0.384 0.778 0.259
Cs 4a 0.915 0.085 0.810
Cs 4a 0.694 0.904 0.596
Cs 4a 0.450 0.959 0.915
Re 4a 0.699 0.179 0.568
Re 4a 0.292 0.209 0.180
Re 4a 0.649 0.657 0.035
S 4a 0.616 0.236 0.370
S 4a 0.808 0.095 0.444
S 4a 0.617 0.106 0.728
S 4a 0.287 0.778 0.911
S 4a 0.442 0.172 0.094
S 4a 0.525 0.402 0.652
S 4a 0.213 0.067 0.879
Cs has 7 or 8 S at 3.28–3.97 Å; Re has 2 or 3 S at 2.21–2.32 Å; Re–Re contacts of 2.34–2.61 Å.
